# More states and competing phases in DFT: SiMo3H22

DFT here is VASP in r²SCAN+rVV10.

S3065, as DFT relaxed it:
P1; a 3.115, b 7.819, c 8.480, α 105.8, β 99.4, γ 91.2
Si 0.310 0.889 0.592
Mo 0.725 0.655 0.406
Mo 0.373 0.451 0.624
Mo 0.773 0.083 0.472
H 0.035 0.826 0.066
H 0.039 0.226 0.035
H 0.701 0.857 0.327
H 0.160 0.667 0.292
H 0.277 0.192 0.586
H 0.775 0.335 0.494
H 0.624 0.453 0.203
H 0.575 0.665 0.630
H 0.066 0.835 0.983
H 0.444 0.634 0.786
H 0.039 0.161 0.952
H 0.649 0.391 0.264
H 0.176 0.020 0.353
H 0.923 0.530 0.736
H 0.842 0.080 0.676
H 0.204 0.499 0.423
H 0.620 0.054 0.232
H 0.431 0.417 0.836
H 0.385 0.922 0.776
H 0.621 0.667 0.206
H 0.681 0.160 0.266
H 0.553 0.330 0.787
Si has 1 H at 1.49 Å; Mo has 7 or 9 H at 1.67–2.03 Å; H–H contacts of 0.75–0.79 Å.

The relaxation of S3065 on the coarser k-mesh, printed by the script:
step   energy/eV  volume/Å³  force/(eV/Å)  pressure/GPa  cycles
   1   -160.4972    197.279         0.958         0.859      13
   2  -160.50081    201.243        0.9457         0.486      12
   3  -160.54755    200.603        0.7015         0.264      11
   4  -160.57668    198.396        0.3801        -0.003      11
   5  -160.56792    195.681        0.4119         0.014      11
   6  -160.58384    196.871        0.2027        -0.171      10
   7  -160.57742    195.403        0.2497        -0.153      10
   8  -160.58641    196.119        0.1226        -0.022      10
   9  -160.58766    196.605        0.0746        -0.239      11
  10  -160.58876    196.031        0.0384        -0.165      11
  11  -160.67889    196.031        0.3846        -0.303      10
  12  -160.67815    192.128        0.3712         0.142      10
  13  -160.65668    195.812        0.3712         -0.19      11
  14  -160.67949    195.202         0.243        -0.162      10
  15  -160.68769    195.399        0.2072        -0.165      11
  16  -160.68369     195.35        0.3454        -0.007      10
  17  -160.69036    195.893        0.1258        -0.185      10
  18  -160.69168    195.974        0.0923         -0.22      11
  19  -160.69279    195.594        0.0547        -0.138      11
  20  -160.69321    195.603         0.022        -0.167      12

VASP's OSZICAR for S3065, on the final 8×3×3 k-mesh:
       N       E                     dE             d eps       ncg     rms          rms(c)
DAV:   1    -0.161421266084E+03   -0.16142E+03   -0.33468E+00  7084   0.161E+01    0.464E+00
DAV:   2    -0.161451229286E+03   -0.29963E-01   -0.10044E+01  7716   0.154E+01    0.505E+00
DAV:   3    -0.160643187664E+03    0.80804E+00   -0.18596E+00  7140   0.850E+00    0.123E+00
DAV:   4    -0.160692558182E+03   -0.49371E-01   -0.19703E-01  7156   0.240E+00    0.110E+00
DAV:   5    -0.160692568636E+03   -0.10454E-04   -0.19279E-02  7204   0.847E-01    0.722E-01
DAV:   6    -0.160693198229E+03   -0.62959E-03   -0.37683E-03  7612   0.432E-01    0.209E-01
DAV:   7    -0.160693165255E+03    0.32974E-04   -0.15580E-03  7652   0.240E-01    0.501E-02
DAV:   8    -0.160693194138E+03   -0.28883E-04   -0.19774E-04  6836   0.786E-02    0.328E-02
DAV:   9    -0.160693205009E+03   -0.10871E-04   -0.32313E-05  5236   0.333E-02    0.126E-02
DAV:  10    -0.160693205892E+03   -0.88267E-06   -0.67448E-06  4436   0.206E-02
   1 F= -.16069321E+03 E0= -.16069321E+03  d E =-.114039E-10

S3071, as DFT relaxed it:
P1; a 3.058, b 7.221, c 9.699, α 81.1, β 89.8, γ 89.5
Si 0.650 0.074 0.675
Mo 0.652 0.136 0.199
Mo 0.153 0.035 0.472
Mo 0.145 0.355 0.666
H 0.173 0.710 0.996
H 0.154 0.009 0.279
H 0.645 0.460 0.567
H 0.656 0.880 0.476
H 0.155 0.881 0.622
H 0.644 0.372 0.771
H 0.084 0.613 0.368
H 0.148 0.272 0.484
H 0.511 0.374 0.238
H 0.779 0.378 0.232
H 0.176 0.611 0.031
H 0.651 0.913 0.129
H 0.652 0.930 0.803
H 0.653 0.165 0.399
H 0.139 0.526 0.789
H 0.140 0.596 0.710
H 0.180 0.641 0.297
H 0.146 0.225 0.824
H 0.151 0.249 0.127
H 0.652 0.116 0.019
H 0.651 0.245 0.024
H 0.665 0.880 0.217
Si has 1 H at 1.49 Å; Mo has 7 to 11 H at 1.67–1.99 Å; H–H contacts of 0.75 Å.

The relaxation of S3071 on the coarser k-mesh, printed by the script:
step   energy/eV  volume/Å³  force/(eV/Å)  pressure/GPa  cycles
   1   -160.6298    199.341        0.5104         0.663      12
   2  -160.62763    195.376        0.5114         1.022      11
   3  -160.68908    197.917        0.3877         0.128      13
   4  -160.68375    199.199        0.4884        -0.296      11
   5  -160.71907     199.31        0.2702        -0.456      12
   6  -160.72099    200.016        0.2343        -0.185      12
   7  -160.73873     200.81        0.1317        -0.132      11
   8  -160.74521    202.488        0.2356        -0.382      11
   9  -160.76239    205.231        0.4319        -0.435      11
  10  -160.78604    208.655        0.6692        -0.514      11
  11  -160.80677    211.959        0.8458        -0.452      11
  12  -160.81112    214.089        1.5227        -0.556      11
  13  -160.88138    213.931        0.8989         -0.37      11
  14  -160.90637    215.572        1.1257         0.185      14
  15  -160.94984    216.533        0.5276        -0.693      11
  16  -160.94996    214.573        0.4922         0.254      11
  17  -160.89563    214.908        1.3774        -0.451      10
  18  -160.97337    215.155        0.6056        -0.403      12
  19  -161.00648     216.49        0.4914         -0.41      11
  20  -161.01614    216.448        0.4923        -0.348      11
  21  -161.03419    215.654        0.2386        -0.325      12
  22  -161.04284     217.14        0.3405        -0.397      11
  23  -161.05555    216.818        0.5746        -0.399      11
  24  -161.04928    214.962        0.3884        -0.095      11
  25  -161.06763    215.148         0.185        -0.221      11
  26  -161.06051    214.653        0.6766        -0.095      11
  27  -161.07562    214.569        0.1323        -0.202      11
  28  -161.07446    214.227         0.441        -0.078      11
  29   -161.0786    214.132         0.124        -0.195      11
  30   -161.0784     213.21        0.4475        -0.216      11
  31  -161.08127    213.429        0.0549        -0.197      12
  32   -161.0821    212.907        0.1963         -0.15      11
  33   -161.0827    212.965        0.1553        -0.198      12
  34  -161.08345    212.831         0.039        -0.159      12
  35  -161.05696    212.831        0.0875        -0.153      13
  36  -161.05446    208.597        0.1019         0.149      11
  37  -161.05922    211.202         0.387        -0.194      11
  38  -161.06354    211.442        0.1576         -0.14      11
  39  -161.06649    211.581        0.0539         -0.14      11
  40  -161.06515    211.697        0.3746        -0.218      12
  41  -161.06702    211.599         0.032        -0.137      12

VASP's OSZICAR for S3071, on the final 8×3×3 k-mesh:
       N       E                     dE             d eps       ncg     rms          rms(c)
DAV:   1    -0.164065521633E+03   -0.16407E+03   -0.20992E+01  8164   0.225E+01    0.842E+00
DAV:   2    -0.164201432251E+03   -0.13591E+00   -0.41373E+01  8516   0.280E+01    0.988E+00
DAV:   3    -0.160942890624E+03    0.32585E+01   -0.10272E+01  7356   0.157E+01    0.200E+00
DAV:   4    -0.161099090231E+03   -0.15620E+00   -0.67593E-01  6570   0.349E+00    0.167E+00
DAV:   5    -0.161087156069E+03    0.11934E-01   -0.69828E-02  7532   0.146E+00    0.133E+00
DAV:   6    -0.161073831312E+03    0.13325E-01   -0.43666E-02  8244   0.131E+00    0.746E-01
DAV:   7    -0.161066338762E+03    0.74926E-02   -0.59072E-02  7548   0.117E+00    0.278E-01
DAV:   8    -0.161067104986E+03   -0.76622E-03   -0.11176E-02  6612   0.531E-01    0.206E-01
DAV:   9    -0.161067070488E+03    0.34498E-04   -0.51717E-04  7404   0.140E-01    0.112E-01
DAV:  10    -0.161067018504E+03    0.51984E-04   -0.31086E-04  6092   0.100E-01    0.304E-02
DAV:  11    -0.161067014248E+03    0.42563E-05   -0.11708E-04  6412   0.474E-02    0.213E-02
DAV:  12    -0.161067016156E+03   -0.19083E-05   -0.17165E-05  5020   0.223E-02
   1 F= -.16106702E+03 E0= -.16106702E+03  d E =-.231471E-11

S3122, as DFT relaxed it:
P1; a 3.163, b 7.430, c 8.693, α 91.0, β 100.1, γ 90.1
Si 0.356 0.403 0.984
Mo 0.790 0.614 0.849
Mo 0.133 0.423 0.583
Mo 0.596 0.748 0.494
H 0.019 0.338 0.384
H 0.882 0.592 0.046
H 0.594 0.459 0.476
H 0.483 0.665 0.288
H 0.713 0.399 0.716
H 0.130 0.853 0.552
H 0.152 0.182 0.631
H 0.440 0.404 0.159
H 0.727 0.802 0.705
H 0.090 0.240 0.439
H 0.608 0.980 0.520
H 0.929 0.092 0.144
H 0.550 0.959 0.407
H 0.316 0.693 0.931
H 0.224 0.619 0.719
H 0.076 0.617 0.438
H 0.843 0.817 0.984
H 0.338 0.205 0.944
H 0.207 0.232 0.721
H 0.531 0.778 0.282
H 0.974 0.025 0.208
H 0.797 0.861 0.896
Si has 2 H at 1.50 Å; Mo has 9 or 10 H at 1.70–2.00 Å; H–H contacts of 0.75 Å.

The relaxation of S3122 on the coarser k-mesh, printed by the script:
step   energy/eV  volume/Å³  force/(eV/Å)  pressure/GPa  cycles
   1  -160.31123    200.231        0.9918         0.816      10
   2  -160.30697     196.25        0.9613         1.165      11
   3   -160.4443    200.869        0.4115         0.302      11
   4    -160.458    202.274        0.4954        -0.433      10
   5  -160.46217    200.845          0.71        -0.092      11
   6  -160.49521    200.898        0.1912        -0.001      10
   7  -160.48092    201.127        0.3976        -0.355      10
   8  -160.48547    202.068        0.5514         -0.38      10
   9  -160.50931    201.992        0.2051        -0.129      10
  10  -160.51015    201.885        0.4319        -0.247      11
  11  -160.51181    201.558        0.1618        -0.151      10
  12  -160.51375    201.488        0.3612        -0.151      10
  13  -160.52106    201.839        0.1132        -0.156       9
  14  -160.52093    202.079        0.1313        -0.234      11
  15  -160.52316    201.863        0.0567        -0.129      11
  16  -160.51897    201.853        0.4148        -0.287      11
  17  -160.52549    201.772        0.0741        -0.168      11
  18  -160.52594    201.867        0.1562        -0.223      12
  19  -160.52689    201.567        0.1376        -0.189      12
  20  -160.52819    201.328        0.0768        -0.154      11
  21  -160.52938     201.31        0.0322        -0.122      12
  22   -160.4616     201.31        0.4456        -0.064       9
  23  -160.45721    197.309        0.4457         0.228      11
  24  -160.47529    199.625          0.35         0.227      10
  25  -160.48201    201.658        0.1314        -0.257      10
  26  -160.47442    201.411         0.275        -0.419      10
  27  -160.48115    199.831        0.2241         0.068      10
  28  -160.48645    201.313        0.1579        -0.105      10
  29  -160.48919    200.909          0.07        -0.117      10
  30  -160.49134    201.072        0.0376        -0.126      11

VASP's OSZICAR for S3122, on the final 7×3×3 k-mesh:
       N       E                     dE             d eps       ncg     rms          rms(c)
DAV:   1    -0.160884570687E+03   -0.16088E+03   -0.20274E+00  5670   0.136E+01    0.346E+00
DAV:   2    -0.160668309742E+03    0.21626E+00   -0.23368E+00  6824   0.117E+01    0.281E+00
DAV:   3    -0.160478676232E+03    0.18963E+00   -0.39718E-01  6192   0.559E+00    0.101E+00
DAV:   4    -0.160491371616E+03   -0.12695E-01   -0.79637E-02  5688   0.150E+00    0.723E-01
DAV:   5    -0.160491328324E+03    0.43292E-04   -0.20566E-02  6712   0.728E-01    0.320E-01
DAV:   6    -0.160491292042E+03    0.36281E-04   -0.41501E-03  6232   0.389E-01    0.963E-02
DAV:   7    -0.160491307892E+03   -0.15850E-04   -0.45745E-04  6416   0.133E-01    0.569E-02
DAV:   8    -0.160491333044E+03   -0.25152E-04   -0.11092E-04  5152   0.549E-02    0.164E-02
DAV:   9    -0.160491334752E+03   -0.17081E-05   -0.74351E-06  3592   0.219E-02
   1 F= -.16049133E+03 E0= -.16049133E+03  d E =-.557723E-32

S4164, as DFT relaxed it:
P1; a 5.541, b 6.075, c 6.359, α 95.3, β 115.8, γ 113.7
Si 0.431 0.907 0.403
Mo 0.103 0.032 0.534
Mo 0.538 0.005 0.064
Mo 0.107 0.544 0.538
H 0.817 0.555 0.998
H 0.489 0.739 0.853
H 0.207 0.309 0.431
H 0.113 0.989 0.274
H 0.361 0.391 0.161
H 0.943 0.471 0.727
H 0.258 0.038 0.070
H 0.900 0.206 0.040
H 0.780 0.972 0.613
H 0.762 0.356 0.226
H 0.757 0.856 0.225
H 0.785 0.414 0.579
H 0.289 0.744 0.086
H 0.198 0.340 0.721
H 0.478 0.172 0.589
H 0.171 0.825 0.769
H 0.417 0.192 0.879
H 0.336 0.613 0.394
H 0.798 0.091 0.915
H 0.857 0.679 0.419
H 0.784 0.619 0.903
H 0.316 0.456 0.069
Si has 5 H at 1.64–1.88 Å; Mo has 8 or 9 H at 1.66–1.98 Å; H–H contacts of 0.74–0.79 Å.

The relaxation of S4164 on the coarser k-mesh, printed by the script:
step   energy/eV  volume/Å³  force/(eV/Å)  pressure/GPa  cycles
   1  -159.55586    165.019        0.3701          0.84       9
   2  -159.56102     168.34        0.3599        -0.338      11
   3  -159.57486    166.963        0.4638        -0.353      10
   4  -159.57392    166.544         0.308        -0.181      10
   5  -159.59463    166.811         0.237        -0.138      10
   6  -159.59007    167.624        0.2051        -0.315      11
   7  -159.60461    167.114        0.2658        -0.126      10
   8  -159.60725     167.02        0.0481        -0.221      11
   9  -159.60789    166.945        0.0258        -0.205      11

VASP's OSZICAR for S4164, on the final 7×6×6 k-mesh:
       N       E                     dE             d eps       ncg     rms          rms(c)
DAV:   1    -0.159994675002E+03   -0.15999E+03   -0.20119E+00 23485   0.122E+01    0.386E+00
DAV:   2    -0.160068416200E+03   -0.73741E-01   -0.28757E+00 27752   0.124E+01    0.414E+00
DAV:   3    -0.159555776951E+03    0.51264E+00   -0.74393E-01 25416   0.621E+00    0.101E+00
DAV:   4    -0.159594556370E+03   -0.38779E-01   -0.81634E-02 23536   0.145E+00    0.650E-01
DAV:   5    -0.159595271269E+03   -0.71490E-03   -0.64963E-03 26272   0.599E-01    0.360E-01
DAV:   6    -0.159595368602E+03   -0.97332E-04   -0.15123E-03 26392   0.313E-01    0.167E-01
DAV:   7    -0.159595363964E+03    0.46380E-05   -0.35113E-04 25816   0.137E-01    0.484E-02
DAV:   8    -0.159595378045E+03   -0.14081E-04   -0.66457E-05 22608   0.458E-02    0.140E-02
DAV:   9    -0.159595380821E+03   -0.27761E-05   -0.57442E-06 11776   0.167E-02
   1 F= -.15959538E+03 E0= -.15958829E+03  d E =-.141769E-01

SiMo3H2, as DFT relaxed it:
P-6m2; a 2.974, b 2.974, c 8.288, α 90.0, β 90.0, γ 120.0
Si 1b 0.000 0.000 0.500
Mo 2h 0.333 0.667 0.274
Mo 1a 0.000 0.000 0.000
H 2i 0.667 0.333 0.142
Mo has 3 or 6 H at 2.04–2.08 Å; Mo–Mo contacts of 2.85 Å.

The relaxation of SiMo3H2 on the coarser k-mesh, printed by the script:
step  energy/eV  volume/Å³  force/(eV/Å)  pressure/GPa  cycles
   1  -95.98334     63.245        0.1602         0.824      10
   2  -95.98573     63.485        0.0008        -0.052      11

VASP's OSZICAR for SiMo3H2, on the final 13×13×4 k-mesh:
       N       E                     dE             d eps       ncg     rms          rms(c)
DAV:   1    -0.964681077584E+02   -0.96468E+02   -0.10403E+00  7280   0.155E+01    0.381E+00
DAV:   2    -0.977978126280E+02   -0.13297E+01   -0.15385E+00  8352   0.238E+01    0.759E+00
DAV:   3    -0.958336627484E+02    0.19641E+01   -0.26480E+00  8312   0.117E+01    0.118E+00
DAV:   4    -0.960006610472E+02   -0.16700E+00   -0.13885E-01  6952   0.271E+00    0.723E-01
DAV:   5    -0.960014928945E+02   -0.83185E-03   -0.12698E-02  7920   0.997E-01    0.274E-01
DAV:   6    -0.960013726562E+02    0.12024E-03   -0.11089E-03  7688   0.515E-01    0.188E-01
DAV:   7    -0.960013335819E+02    0.39074E-04   -0.17547E-04  8072   0.131E-01    0.296E-02
DAV:   8    -0.960013469871E+02   -0.13405E-04   -0.25216E-05  7568   0.522E-02    0.181E-02
DAV:   9    -0.960013465934E+02    0.39373E-06   -0.22940E-06  4368   0.165E-02
   1 F= -.96001347E+02 E0= -.95992497E+02  d E =-.176995E-01

SiMo3H3, as DFT relaxed it:
P3m1; a 3.075, b 3.075, c 8.197, α 90.0, β 90.0, γ 120.0
Si 1a 0.000 0.000 0.381
Mo 1c 0.667 0.333 0.162
Mo 1c 0.667 0.333 0.595
Mo 1a 0.000 0.000 0.897
H 1b 0.333 0.667 0.669
H 1b 0.333 0.667 0.028
H 1c 0.667 0.333 0.819
Mo has 3 to 6 H at 1.83–2.09 Å; Si–Mo contacts of 2.50 Å; Mo–Mo contacts of 2.81 Å.

The relaxation of SiMo3H3 on the coarser k-mesh, printed by the script:
step  energy/eV  volume/Å³  force/(eV/Å)  pressure/GPa  cycles
   1  -99.37737     66.628        0.2669         1.278      12
   2  -99.38777     67.176        0.0408        -0.202      12
   3  -99.38816     67.134         0.013        -0.035      13

VASP's OSZICAR for SiMo3H3, on the final 12×12×4 k-mesh:
       N       E                     dE             d eps       ncg     rms          rms(c)
DAV:   1    -0.101195686678E+03   -0.10120E+03   -0.52688E+00  8800   0.272E+01    0.662E+00
DAV:   2    -0.105139102080E+03   -0.39434E+01   -0.12581E+01  9936   0.370E+01    0.130E+01
DAV:   3    -0.989098445149E+02    0.62293E+01   -0.66656E+00  9024   0.234E+01    0.173E+00
DAV:   4    -0.994038843389E+02   -0.49404E+00   -0.68640E-01  7512   0.503E+00    0.133E+00
DAV:   5    -0.994032948321E+02    0.58951E-03   -0.50596E-02  8824   0.226E+00    0.107E+00
DAV:   6    -0.993991779424E+02    0.41169E-02   -0.10252E-02  8456   0.126E+00    0.762E-01
DAV:   7    -0.993982142652E+02    0.96368E-03   -0.15942E-02  8824   0.122E+00    0.215E-01
DAV:   8    -0.993981151711E+02    0.99094E-04   -0.12601E-03  8000   0.366E-01    0.152E-01
DAV:   9    -0.993980508117E+02    0.64359E-04   -0.21865E-04  8816   0.130E-01    0.807E-02
DAV:  10    -0.993980388571E+02    0.11955E-04   -0.60610E-05  8544   0.776E-02    0.276E-02
DAV:  11    -0.993980388390E+02    0.18029E-07   -0.14634E-05  7736   0.334E-02
   1 F= -.99398039E+02 E0= -.99393417E+02  d E =-.924351E-02

SiMo3H5, as DFT relaxed it:
P4/nmm (origin choice 1); a 3.135, b 3.135, c 14.834, α 90.0, β 90.0, γ 90.0
Si 2c 0.000 0.500 0.045
Mo 2c 0.000 0.500 0.870
Mo 2c 0.500 0.000 0.719
Mo 2c 0.500 0.000 0.427
H 2b 0.500 0.500 0.500
H 4f 0.500 0.500 0.793
H 4f 0.500 0.500 0.646
Mo has 4 or 8 H at 1.90–1.94 Å.

The relaxation of SiMo3H5 on the coarser k-mesh, printed by the script:
step   energy/eV  volume/Å³  force/(eV/Å)  pressure/GPa  cycles
   1  -212.03349    144.425        0.3299         2.111      12
   2  -212.06016    145.706        0.1013         0.065      12
   3  -212.06122    145.859        0.0312        -0.154      13
   4   -212.0615    145.747        0.0049          0.02      14

VASP's OSZICAR for SiMo3H5, on the final 11×11×3 k-mesh:
       N       E                     dE             d eps       ncg     rms          rms(c)
DAV:   1    -0.212396826040E+03   -0.21240E+03   -0.28311E+00  9288   0.106E+01    0.336E+00
DAV:   2    -0.214783033656E+03   -0.23862E+01   -0.16643E+01 10680   0.165E+01    0.822E+00
DAV:   3    -0.211950521301E+03    0.28325E+01   -0.10807E+01 10120   0.113E+01    0.258E+00
DAV:   4    -0.212103114332E+03   -0.15259E+00   -0.49595E-01 10064   0.468E+00    0.155E+00
DAV:   5    -0.212119236201E+03   -0.16122E-01   -0.85367E-02  9128   0.180E+00    0.586E-01
DAV:   6    -0.212119159282E+03    0.76919E-04   -0.43151E-03 10000   0.464E-01    0.304E-01
DAV:   7    -0.212119152708E+03    0.65741E-05   -0.14082E-03  9888   0.255E-01    0.124E-01
DAV:   8    -0.212119174823E+03   -0.22116E-04   -0.22024E-04 10000   0.128E-01    0.424E-02
DAV:   9    -0.212119191309E+03   -0.16486E-04   -0.44778E-05  6848   0.519E-02    0.189E-02
DAV:  10    -0.212119193454E+03   -0.21448E-05   -0.12984E-05  5200   0.243E-02
   1 F= -.21211919E+03 E0= -.21210070E+03  d E =-.369867E-01

SiMo3H8, as DFT relaxed it:
C2; a 13.131, b 4.374, c 7.521, α 90.0, β 124.1, γ 90.0
Si 4c 0.181 0.097 0.858
Mo 4c 0.966 0.345 0.788
Mo 4c 0.794 0.855 0.447
Mo 4c 0.365 0.350 0.887
H 4c 0.063 0.332 0.692
H 4c 0.774 0.430 0.384
H 4c 0.661 0.778 0.164
H 4c 0.935 0.622 0.577
H 4c 0.986 0.918 0.834
H 4c 0.922 0.115 0.556
H 4c 0.102 0.594 0.905
H 4c 0.878 0.819 0.326
Si has 2 H at 1.67–1.69 Å; Mo has 5 or 6 H at 1.77–1.95 Å; Mo–Mo contacts of 2.79–2.89 Å.

The relaxation of SiMo3H8 on the coarser k-mesh, printed by the script:
step   energy/eV  volume/Å³  force/(eV/Å)  pressure/GPa  cycles
   1  -231.66055    176.007        0.4832         1.631      10
   2  -231.70813    179.027        0.0722        -0.159      11
   3  -231.70976    178.881        0.0207        -0.041      11

VASP's OSZICAR for SiMo3H8, on the final 8×6×6 k-mesh:
       N       E                     dE             d eps       ncg     rms          rms(c)
DAV:   1    -0.231887274670E+03   -0.23189E+03   -0.23209E+00 31392   0.122E+01    0.297E+00
DAV:   2    -0.231871730907E+03    0.15544E-01   -0.93180E-01 35928   0.101E+01    0.278E+00
DAV:   3    -0.231702745345E+03    0.16899E+00   -0.22577E-01 36096   0.584E+00    0.136E+00
DAV:   4    -0.231716709649E+03   -0.13964E-01   -0.63447E-02 34832   0.155E+00    0.670E-01
DAV:   5    -0.231717572295E+03   -0.86265E-03   -0.45881E-03 35680   0.499E-01    0.304E-01
DAV:   6    -0.231717769283E+03   -0.19699E-03   -0.10726E-03 38272   0.409E-01    0.103E-01
DAV:   7    -0.231717631689E+03    0.13759E-03   -0.36604E-04 38088   0.244E-01    0.312E-02
DAV:   8    -0.231717645011E+03   -0.13322E-04   -0.87924E-05 34992   0.640E-02    0.132E-02
DAV:   9    -0.231717647687E+03   -0.26754E-05   -0.67085E-06 16296   0.188E-02
   1 F= -.23171765E+03 E0= -.23171312E+03  d E =-.905626E-02

SiMo3H12, as DFT relaxed it:
P1; a 5.206, b 5.212, c 28.571, α 86.7, β 86.7, γ 75.3
Si 0.202 0.880 0.117
Si 0.473 0.723 0.892
Si 0.665 0.416 0.117
Si 0.007 0.189 0.892
Mo 0.504 0.220 0.886
Mo 0.695 0.909 0.123
Mo 0.451 0.167 0.047
Mo 0.221 0.938 0.966
Mo 0.722 0.938 0.963
Mo 0.453 0.667 0.043
Mo 0.979 0.696 0.886
Mo 0.168 0.384 0.123
Mo 0.951 0.666 0.047
Mo 0.722 0.436 0.965
Mo 0.222 0.438 0.963
Mo 0.951 0.168 0.044
H 0.522 0.269 0.586
H 0.534 0.779 0.545
H 0.625 0.343 0.485
H 0.561 0.808 0.425
H 0.614 0.834 0.526
H 0.599 0.313 0.603
H 0.643 0.864 0.407
H 0.551 0.299 0.467
H 0.504 0.746 0.662
H 0.571 0.281 0.721
H 0.571 0.158 0.820
H 0.524 0.725 0.781
H 0.598 0.839 0.309
H 0.157 0.792 0.364
H 0.740 0.860 0.190
H 0.171 0.842 0.255
H 0.588 0.805 0.644
H 0.503 0.242 0.701
H 0.443 0.285 0.820
H 0.523 0.760 0.755
H 0.672 0.892 0.289
H 0.577 0.327 0.349
H 0.578 0.897 0.189
H 0.136 0.892 0.230
H 0.021 0.846 0.587
H 0.032 0.359 0.543
H 0.050 0.877 0.468
H 0.059 0.388 0.424
H 0.116 0.252 0.528
H 0.098 0.735 0.602
H 0.144 0.282 0.409
H 0.126 0.765 0.483
H 0.004 0.328 0.660
H 0.074 0.696 0.719
H 0.087 0.682 0.820
H 0.005 0.251 0.781
H 0.093 0.411 0.307
H 0.655 0.373 0.366
H 0.231 0.322 0.190
H 0.648 0.382 0.254
H 0.091 0.220 0.647
H 0.999 0.811 0.704
H 0.933 0.769 0.819
H 0.044 0.221 0.756
H 0.176 0.305 0.292
H 0.077 0.906 0.350
H 0.097 0.444 0.190
H 0.655 0.365 0.228
Mo has 0 or 2 H at 1.93–1.94 Å; H–H contacts of 0.74–0.75 Å; Mo–Mo contacts of 2.60–2.88 Å.

The relaxation of SiMo3H12 on the coarser k-mesh, printed by the script:
step   energy/eV  volume/Å³  force/(eV/Å)  pressure/GPa  cycles
   1  -517.21295    793.092         0.328         0.032      24
   2  -517.21456    783.505        0.3171         0.213      22
   3  -517.24975    781.008         0.075        -0.034      22
   4  -517.25507    776.295        0.1053        -0.056      22
   5  -517.25953     772.07        0.1428        -0.154      22
   6  -517.26308    766.526        0.0872        -0.174      21
   7   -517.2647    760.976        0.1352        -0.145      21
   8  -517.26548    754.759        0.2099        -0.113      21
   9  -517.26678    754.525         0.224        -0.238      11
  10  -517.26979    758.369        0.0913         -0.19      21
  11  -517.26131    754.402        0.5851        -0.157      21
  12  -517.27024    753.707        0.1927        -0.032      12
  13  -517.27235    755.589        0.1147        -0.123      13
  14  -517.27183    762.379        0.1217        -0.285      22
  15  -517.27335    758.206        0.0537        -0.154      22
  16  -517.27394    756.766        0.1321        -0.193      18
  17  -517.27561    753.112        0.1342         -0.17      21
  18  -517.27627    749.386        0.0971        -0.136      21
  19  -517.27545    745.997         0.157        -0.115      21
  20  -517.27602    744.982        0.0694        -0.132      12
  21  -517.27641      745.1        0.0665        -0.146      12
  22  -517.27651    744.733        0.0489        -0.151      13
  23  -517.27656    744.707        0.0671        -0.121      14
  24  -517.27708    745.179        0.0499        -0.129      12
  25  -517.27686    744.261        0.0984        -0.144      12
  26  -517.27742    745.772        0.0432        -0.153      13
  27  -517.27626    753.298        0.2032        -0.176      21
  28  -517.27876    749.965        0.0979        -0.156      21
  29  -517.27931    749.677        0.0663        -0.159      13
  30  -517.27956     748.89        0.0576        -0.143      12
  31  -517.27942    748.089        0.0408        -0.121      12
  32  -517.27952    747.888        0.0896        -0.137      13
  33  -517.27978    747.596        0.0434        -0.131      12
  34   -517.2799    747.737        0.0314        -0.133      14

VASP's OSZICAR for SiMo3H12, on the final 7×7×2 k-mesh:
       N       E                     dE             d eps       ncg     rms          rms(c)
DAV:   1    -0.517957684828E+03   -0.51796E+03   -0.63502E+00 24375   0.111E+01    0.514E+00
DAV:   2    -0.525193448433E+03   -0.72358E+01   -0.53168E+01 31110   0.229E+01    0.138E+01
DAV:   3    -0.516921407604E+03    0.82720E+01   -0.39326E+01 33795   0.115E+01    0.411E+00
DAV:   4    -0.517169034116E+03   -0.24763E+00   -0.23587E+00 30315   0.476E+00    0.246E+00
DAV:   5    -0.517191389107E+03   -0.22355E-01   -0.48549E-01 31485   0.264E+00    0.151E+00
DAV:   6    -0.517182750810E+03    0.86383E-02   -0.11271E-01 32895   0.197E+00    0.852E-01
DAV:   7    -0.517177285537E+03    0.54653E-02   -0.17722E-02 31680   0.978E-01    0.361E-01
DAV:   8    -0.517177793345E+03   -0.50781E-03   -0.41173E-03 30675   0.339E-01    0.116E-01
DAV:   9    -0.517177721497E+03    0.71848E-04   -0.11429E-03 31455   0.228E-01    0.784E-02
DAV:  10    -0.517177630618E+03    0.90879E-04   -0.32453E-04 31080   0.122E-01    0.406E-02
DAV:  11    -0.517177615154E+03    0.15464E-04   -0.10434E-04 25860   0.565E-02
   1 F= -.51717762E+03 E0= -.51715559E+03  d E =-.440427E-01

MoH2, as DFT relaxed it:
Fm-3m; a 4.386, b 4.386, c 4.386, α 90.0, β 90.0, γ 90.0
Mo 4a 0.000 0.000 0.000
H 8c 0.250 0.250 0.750
Mo has 8 H at 1.90 Å.

The relaxation of MoH2 on the coarser k-mesh, printed by the script:
step  energy/eV  volume/Å³  force/(eV/Å)  pressure/GPa  cycles
   1  -33.29576     20.874             0         2.408       7
   2  -33.29749     21.088             0          0.07       9

VASP's OSZICAR for MoH2, on the final 13×13×13 k-mesh:
       N       E                     dE             d eps       ncg     rms          rms(c)
DAV:   1    -0.332912101938E+02   -0.33291E+02   -0.18992E-01  5112   0.434E+00    0.459E-01
DAV:   2    -0.332924300166E+02   -0.12198E-02   -0.37715E-03  5840   0.517E-01    0.266E-01
DAV:   3    -0.332931586515E+02   -0.72863E-03   -0.56448E-04  5944   0.210E-01    0.844E-02
DAV:   4    -0.332932943707E+02   -0.13572E-03   -0.88904E-05  5072   0.674E-02    0.250E-02
DAV:   5    -0.332933156655E+02   -0.21295E-04   -0.13896E-05  5280   0.264E-02    0.115E-02
DAV:   6    -0.332933221176E+02   -0.64521E-05   -0.56960E-06  5024   0.145E-02    0.105E-03
DAV:   7    -0.332933217996E+02    0.31804E-06   -0.23334E-07  4440   0.390E-03
   1 F= -.33293322E+02 E0= -.33289356E+02  d E =-.793205E-02

MoH6, as DFT relaxed it:
P1; a 2.778, b 5.112, c 43.369, α 92.7, β 91.2, γ 98.6
Mo 0.379 0.055 0.077
Mo 0.121 0.287 0.027
Mo 0.564 0.739 0.926
Mo 0.847 0.515 0.976
Mo 0.881 0.554 0.078
Mo 0.619 0.787 0.027
Mo 0.064 0.238 0.926
Mo 0.348 0.015 0.976
H 0.096 0.546 0.652
H 0.989 0.638 0.662
H 0.347 0.624 0.729
H 0.463 0.538 0.718
H 0.065 0.613 0.316
H 0.895 0.518 0.306
H 0.292 0.122 0.275
H 0.396 0.023 0.284
H 0.882 0.494 0.442
H 0.085 0.573 0.522
H 0.864 0.543 0.581
H 0.068 0.088 0.407
H 0.507 0.136 0.159
H 0.326 0.026 0.152
H 0.011 0.557 0.161
H 0.901 0.603 0.175
H 0.642 0.771 0.851
H 0.463 0.654 0.845
H 0.163 0.186 0.842
H 0.023 0.215 0.828
H 0.763 0.585 0.452
H 0.186 0.475 0.511
H 0.774 0.633 0.593
H 0.166 0.010 0.419
H 0.867 0.131 0.687
H 0.713 0.038 0.696
H 0.544 0.063 0.766
H 0.405 0.148 0.757
H 0.662 0.016 0.351
H 0.818 0.102 0.341
H 0.453 0.530 0.237
H 0.639 0.618 0.247
H 0.440 0.981 0.485
H 0.472 0.100 0.547
H 0.390 0.065 0.629
H 0.326 0.518 0.373
H 0.371 0.396 0.103
H 0.865 0.891 0.102
H 0.843 0.078 0.221
H 0.008 0.087 0.208
H 0.030 0.554 0.901
H 0.532 0.058 0.901
H 0.036 0.668 0.794
H 0.872 0.580 0.783
H 0.594 0.080 0.476
H 0.584 0.006 0.557
H 0.285 0.137 0.616
H 0.494 0.594 0.385
Mo has 0 or 3 H at 1.91–2.02 Å; H–H contacts of 0.74–0.75 Å; Mo–Mo contacts of 2.66–2.78 Å.

The relaxation of MoH6 on the coarser k-mesh, printed by the script:
step   energy/eV  volume/Å³  force/(eV/Å)  pressure/GPa  cycles
   1  -374.27114    662.765        0.1105         0.018      32
   2  -374.27427    654.102         0.109         0.176      26
   3  -374.28692    647.642        0.0884         0.206      28
   4  -374.30406     643.22        0.0413         0.012      21
   5  -374.30865    637.207        0.0272        -0.004      30
   6  -374.31348    633.287        0.0519        -0.226      26
   7  -374.31526    626.767        0.0278        -0.199      29
   8   -374.3181    623.874        0.0516        -0.212      26
   9  -374.32259    619.337        0.1516        -0.235      30
  10  -374.32413    618.071        0.2909        -0.229      13
  11  -374.32618    617.062         0.279        -0.147      13
  12  -374.32989    613.606        0.1069        -0.142      30
  13  -374.33198    613.761        0.0907        -0.201      12
  14  -374.33423    615.459        0.1295        -0.216      20
  15  -374.33528    616.946        0.1669        -0.228      20
  16  -374.33656    616.672        0.1263        -0.193      12
  17  -374.33762    614.193        0.0886        -0.124      20
  18  -374.33898     613.44         0.096        -0.172      11
  19  -374.33935    608.654        0.2393        -0.229      28
  20   -374.3424    609.376        0.1509        -0.243      12
  21  -374.34293    610.162        0.1263        -0.154      10
  22  -374.33978    617.058        0.3407        -0.172      30
  23  -374.34482    612.971         0.085        -0.197      19
  24  -374.34594    612.788        0.0724        -0.218      12
  25  -374.34738    609.812        0.1091        -0.224      28
  26  -374.34882    607.413        0.0934        -0.187      20
  27  -374.34994    604.769        0.0661        -0.163      20
  28   -374.3508    604.231        0.0583        -0.177      10
  29  -374.35011    602.852        0.1461         -0.15      21
  30  -374.35196    604.454        0.0669        -0.159      13
  31  -374.35218    606.244         0.189        -0.231      21
  32  -374.35323    606.596        0.0824        -0.202      12
  33  -374.35397    605.766        0.0534        -0.173      11
  34  -374.35396     604.94        0.0711        -0.174      12
  35  -374.35468    604.842        0.0888        -0.178      12
  36  -374.35532    605.701        0.0544        -0.182      12
  37  -374.35584    606.553        0.0624        -0.178      12
  38  -374.35606    607.093        0.0866        -0.173      12
  39  -374.35646    607.733        0.0642        -0.199      12
  40  -374.35681    608.244        0.0267        -0.184      11

VASP's OSZICAR for MoH6, on the final 12×7×1 k-mesh:
       N       E                     dE             d eps       ncg     rms          rms(c)
DAV:   1    -0.710937805128E+03   -0.71094E+03   -0.24441E+02 22405   0.128E+02    0.623E+01
DAV:   2    -0.849878184375E+03   -0.13894E+03   -0.30266E+03 23480   0.941E+01    0.680E+01
DAV:   3    -0.353470327953E+03    0.49641E+03   -0.39068E+02 21100   0.975E+01    0.223E+01
DAV:   4    -0.377283436369E+03   -0.23813E+02   -0.26988E+02 20830   0.386E+01    0.138E+01
DAV:   5    -0.376855697334E+03    0.42774E+00   -0.27713E+01 20050   0.212E+01    0.983E+00
DAV:   6    -0.375166020924E+03    0.16897E+01   -0.50637E+00 19960   0.969E+00    0.603E+00
DAV:   7    -0.375239529324E+03   -0.73508E-01   -0.50503E+00 19590   0.910E+00    0.415E+00
DAV:   8    -0.374742053464E+03    0.49748E+00   -0.27951E+00 20100   0.692E+00    0.232E+00
DAV:   9    -0.374675779106E+03    0.66274E-01   -0.46973E-01 20430   0.371E+00    0.121E+00
DAV:  10    -0.374664464547E+03    0.11315E-01   -0.82576E-02 19910   0.203E+00    0.860E-01
DAV:  11    -0.374638420402E+03    0.26044E-01   -0.48302E-02 19390   0.134E+00    0.638E-01
DAV:  12    -0.374617841938E+03    0.20578E-01   -0.50172E-02 19400   0.112E+00    0.421E-01
DAV:  13    -0.374600060401E+03    0.17782E-01   -0.93506E-03 18760   0.502E-01    0.305E-01
DAV:  14    -0.374569044483E+03    0.31016E-01   -0.69554E-03 17870   0.446E-01    0.331E-01
DAV:  15    -0.374553895028E+03    0.15149E-01   -0.48144E-03 17690   0.333E-01    0.306E-01
DAV:  16    -0.374527326237E+03    0.26569E-01   -0.20078E-03 20590   0.349E-01    0.282E-01
DAV:  17    -0.374482322753E+03    0.45003E-01   -0.60694E-03 17900   0.523E-01    0.242E-01
DAV:  18    -0.374458199756E+03    0.24123E-01   -0.59239E-03 18250   0.429E-01    0.208E-01
DAV:  19    -0.374431949324E+03    0.26250E-01   -0.33977E-03 19300   0.401E-01    0.194E-01
DAV:  20    -0.374395556764E+03    0.36393E-01   -0.70114E-03 19840   0.661E-01    0.146E-01
DAV:  21    -0.374386725811E+03    0.88310E-02   -0.97787E-03 18080   0.384E-01    0.109E-01
DAV:  22    -0.374381381117E+03    0.53447E-02   -0.37095E-03 15980   0.293E-01    0.952E-02
DAV:  23    -0.374376881189E+03    0.44999E-02   -0.24178E-03 17700   0.317E-01    0.768E-02
DAV:  24    -0.374375630511E+03    0.12507E-02   -0.41804E-03 15120   0.195E-01    0.722E-02
DAV:  25    -0.374374552804E+03    0.10777E-02   -0.82926E-04 15860   0.127E-01    0.622E-02
DAV:  26    -0.374373113653E+03    0.14392E-02   -0.57522E-04 18310   0.153E-01    0.441E-02
DAV:  27    -0.374372308658E+03    0.80500E-03   -0.31706E-04 14650   0.116E-01    0.345E-02
DAV:  28    -0.374371734132E+03    0.57453E-03   -0.22189E-04 15180   0.112E-01    0.273E-02
DAV:  29    -0.374371521856E+03    0.21228E-03   -0.54967E-04 12250   0.749E-02    0.208E-02
DAV:  30    -0.374371204350E+03    0.31751E-03   -0.28463E-04 16470   0.117E-01    0.158E-02
DAV:  31    -0.374371122631E+03    0.81718E-04   -0.17920E-04 13130   0.666E-02    0.124E-02
DAV:  32    -0.374371143067E+03   -0.20436E-04   -0.29874E-04 11200   0.330E-02    0.124E-02
DAV:  33    -0.374371140603E+03    0.24640E-05   -0.70973E-06 10910   0.115E-02
   1 F= -.37437114E+03 E0= -.37435163E+03  d E =-.390177E-01
